# Thermoelectric transport: YScAl16Hg2O28, polymorph F3

The nominal charges in YScAl16Hg2O28 are Y +3, Sc +3, Al +3, Hg +1 and O -2.

Seebeck coefficient from the bands alone at 300 K, by net doping, for F3-1 with a gap of 4.77 eV, in μV/K (VASP, r²SCAN without spin–orbit coupling; BoltzTraP2; ± is the largest change with a tenth of the k-points left out)
| State | Carriers | 10¹⁸ per cm³ | 10¹⁹ | 10²⁰ | 10¹⁹, with the rate following the density of states |
| --- | --- | --- | --- | --- | --- |
| F3-1 | holes (too heavy for band transport) | +685 | +486 ± 1 | +287 | +487 |
| F3-1 | electrons | −622 | −424 ± 1 | −228 | −395 |

No power factor or zT
Neither is given for holes and electrons, since their scattering wasn't calculated.
